# A search for the first reaction for F1-1: SmMgScInF11

Its self-consistent runs, the preliminary ones and those for corrections included. Energies and band edges depend on the cutoff and k-points, and different programs and functionals share no zero
| Program | Functional | Cutoff (eV) | Cell | Å³/atom | k-points | Energy (eV) | Pressure (GPa) | Largest force (eV/Å) |
| --- | --- | --- | --- | --- | --- | --- | --- | --- |
| VASP | r2scan+rvv10 (spin) | 500 | Mg2F4 | 10.788 | 20 | −42.61829 |  | 0.0567 |
| VASP | r2scan+rvv10 | 600 | Mg2F4 | 10.663 | 16 | −42.62235 | −0.072 | 0.0026 |
| VASP | r2scan+rvv10 | 600 | Mg2F4 | 10.663 | 63 | −42.62247 | −0.071 | 0.0030 |
| VASP | r2scan+rvv10 (spin, 4f in the core) | 500 | Sm4F12 | 12.897 | 10 | −224.14720 |  | 0.0607 |
| VASP | r2scan+rvv10 (4f in the core) | 600 | Sm4F12 | 12.685 | 9 | −224.14109 | 0.087 | 0.0051 |
| VASP | r2scan+rvv10 (4f in the core) | 600 | Sm4F12 | 12.685 | 24 | −224.14119 | 0.059 | 0.0050 |
| VASP | r2scan+rvv10 (spin) | 500 | Sc1F6In1 | 15.973 | 10 | −81.02735 |  | 0.0714 |
| VASP | r2scan+rvv10 | 600 | Sc1F6In1 | 13.878 | 6 | −81.07541 | 0.000 | 0.0016 |
| VASP | r2scan+rvv10 | 600 | Sc1F6In1 | 13.975 | 6 | −81.07574 | 0.011 | 0.0020 |
| VASP | r2scan+rvv10 | 600 | Sc1F6In1 | 13.975 | 36 | −81.07621 | −0.031 | 0.0010 |
| VASP | r2scan+rvv10 (spin) | 500 | In4F12 | 11.541 | 10 | −167.97081 |  | 0.0857 |
| VASP | r2scan+rvv10 | 600 | In4F12 | 11.228 | 10 | −167.97014 | −0.034 | 0.0046 |
| VASP | r2scan+rvv10 | 600 | In4F12 | 11.228 | 30 | −167.97254 | −0.008 | 0.0065 |
| VASP | r2scan+rvv10 (spin) | 500 | Sc2F6 | 16.344 | 10 | −78.19712 |  | 0.0043 |
| VASP | r2scan+rvv10 | 600 | Sc2F6 | 14.104 | 6 | −78.24207 | −0.110 | 0.0072 |
| VASP | r2scan+rvv10 | 600 | Sc2F6 | 14.142 | 6 | −78.24328 | −0.002 | 0.0001 |
| VASP | r2scan+rvv10 | 600 | Sc2F6 | 14.142 | 32 | −78.24263 | 0.025 | 0.0001 |
| VASP | r2scan+rvv10 (spin) | 500 | In2F6 | 14.579 | 10 | −83.92895 |  | 0.0014 |
| VASP | r2scan+rvv10 | 600 | In2F6 | 13.988 | 6 | −83.92768 | −0.012 | 0.0068 |
| VASP | r2scan+rvv10 | 600 | In2F6 | 13.988 | 28 | −83.92786 | −0.017 | 0.0053 |
| VASP | r2scan+rvv10 (spin) | 500 | Mg1Si1F6 | 11.336 | 14 | −58.73384 |  | 0.0677 |
| VASP | r2scan+rvv10 | 600 | Mg1Si1F6 | 10.724 | 10 | −58.73711 | 0.031 | 0.0068 |
| VASP | r2scan+rvv10 | 600 | Mg1Si1F6 | 10.724 | 40 | −58.73714 | −0.019 | 0.0052 |
